# Phonons of BaZn2Au5 in DFT: BaZn3Au5

Calculated with VASP (r²SCAN+rVV10) and phonopy.

## The displacements

| Run | Atom | Displacement (Å) | Energy above the undisplaced cell (meV) | Restoring force over displacement (eV/Å²) | Electronic steps |
| --- | --- | --- | --- | --- | --- |
| 1 | Zn 1 | 0.0157 0.0124 0.0000 | 1.50 | 6.364 | 13 |
| 2 | Zn 1 | 0.0000 −0.0116 0.0163 | 1.06 | 5.426 | 14 |
| 3 | Zn 9 | 0.0157 0.0124 0.0000 | 1.84 | 4.806 | 16 |
| 4 | Zn 9 | 0.0000 −0.0116 0.0163 | 1.33 | 5.610 | 16 |
| 5 | Ba 17 | 0.0157 0.0124 0.0000 | 0.61 | 3.665 | 15 |
| 6 | Ba 17 | 0.0000 −0.0116 0.0163 | 0.66 | 4.125 | 14 |
| 7 | Au 25 | 0.0157 0.0124 0.0000 | 1.21 | 6.580 | 16 |
| 8 | Au 25 | −0.0157 0.0124 0.0000 | 1.61 | 4.805 | 16 |
| 9 | Au 25 | 0.0000 −0.0116 0.0163 | 0.78 | 4.295 | 14 |
| 10 | Au 41 | 0.0157 0.0124 0.0000 | 0.47 | 2.941 | 15 |
| 11 | Au 41 | −0.0157 0.0124 0.0000 | 0.83 | 5.121 | 16 |
| 12 | Au 41 | 0.0000 −0.0116 0.0163 | 1.61 | 5.853 | 13 |
| 13 | Au 57 | 0.0157 0.0124 0.0000 | 1.02 | 7.106 | 16 |
| 14 | Au 57 | 0.0000 −0.0116 0.0163 | 1.37 | 5.991 | 16 |
| 15 | Zn 1 | −0.0157 −0.0124 0.0000 | 1.20 | 5.920 | 18 |
| 16 | Zn 1 | 0.0000 0.0116 −0.0163 | 1.35 | 5.345 | 16 |
| 17 | Zn 9 | −0.0157 −0.0124 0.0000 | 0.34 | 4.810 | 15 |
| 18 | Zn 9 | 0.0000 0.0116 −0.0163 | 1.17 | 5.471 | 16 |
| 19 | Ba 17 | −0.0157 −0.0124 0.0000 | 1.13 | 3.697 | 16 |
| 20 | Ba 17 | 0.0000 0.0116 −0.0163 | 1.26 | 4.095 | 16 |
| 21 | Au 25 | −0.0157 −0.0124 0.0000 | 1.65 | 6.312 | 17 |
| 22 | Au 25 | 0.0157 −0.0124 0.0000 | 0.54 | 4.634 | 15 |
| 23 | Au 25 | 0.0000 0.0116 −0.0163 | 1.24 | 4.416 | 20 |
| 24 | Au 41 | −0.0157 −0.0124 0.0000 | 1.04 | 3.133 | 15 |
| 25 | Au 41 | 0.0157 −0.0124 0.0000 | 1.36 | 5.231 | 17 |
| 26 | Au 41 | 0.0000 0.0116 −0.0163 | 1.02 | 5.879 | 16 |
| 27 | Au 57 | −0.0157 −0.0124 0.0000 | 2.12 | 7.165 | 14 |
| 28 | Au 57 | 0.0000 0.0116 −0.0163 | 1.33 | 6.118 | 16 |

## The run that the report quotes

```
DAV:  10    -0.236215418665E+04    0.40607E-03   -0.28187E-03 25344   0.108E+00    0.665E-02
DAV:  11    -0.236215427414E+04   -0.87485E-04   -0.66582E-04 26280   0.318E-01    0.469E-02
DAV:  12    -0.236215427753E+04   -0.33928E-05   -0.17150E-04 21000   0.947E-02    0.318E-02
DAV:  13    -0.236215427926E+04   -0.17267E-05   -0.20547E-05 13312   0.278E-02    0.297E-02
DAV:  14    -0.236215427396E+04    0.52955E-05   -0.80533E-06 11296   0.415E-02    0.216E-02
DAV:  15    -0.236215426761E+04    0.63517E-05   -0.56269E-05 19776   0.109E-01    0.119E-02
DAV:  16    -0.236215426610E+04    0.15069E-05   -0.11391E-05 12768   0.357E-02
   1 F= -.23621543E+04 E0= -.23621130E+04  d E =-.825341E-01
```

```
  FREE ENERGIE OF THE ION-ELECTRON SYSTEM (eV)
  ---------------------------------------------------
  free  energy   TOTEN  =     -2362.15426610 eV

  energy  without entropy=    -2362.07173195  energy(sigma->0) =    -2362.11299903
 POSITION                                       TOTAL-FORCE (eV/Angst)
 -----------------------------------------------------------------------------------
     -0.53029      5.34720      3.80124         0.049511     -0.000738      0.051190
     -0.53029     -1.78240      3.80124        -0.005247      0.003942      0.014269
     -5.04448      5.34720      1.21580         0.021290     -0.008375      0.004600
      3.98390      5.34720      1.21580        -0.005731     -0.003625     -0.014639
      0.53029      8.91199      6.23284         0.005073     -0.003536     -0.014519
      0.53029      1.78240      6.23284         0.005230     -0.004016     -0.014447
     -3.98390      1.78240      8.81828         0.005080      0.003624      0.014183
      5.04448      1.78240      8.81828         0.005565      0.003409      0.013558
     -3.13813      5.34720      5.16168        -0.049757      0.000163     -0.014115
      5.89025      5.34720      5.16168        -0.045421      0.003029     -0.005068
      1.37606     -1.78240      9.88944        -0.044859     -0.002462      0.005646
      1.37606      5.34720      9.88944        -0.045883     -0.002704      0.004706
     -5.89025      1.78240      4.87240         0.046658     -0.003058      0.005425
      3.13813      1.78240      4.87240         0.045765     -0.002262      0.005456
     -1.37606      1.78240      0.14464         0.044950      0.003452     -0.004955
     -1.37606      8.91200      0.14464         0.045844      0.004183     -0.006366
     -2.30341      5.34720      8.78995         0.014406      0.000293      0.018015
     -2.30341     -1.78240      8.78995         0.014174     -0.000982      0.016888
      2.21078     -1.78240      6.26118         0.014664     -0.000454     -0.018173
      2.21078      5.34720      6.26118         0.014313     -0.000128     -0.017874
      2.30341      8.91200      1.24414        -0.012951      0.001061     -0.018043
      2.30341      1.78240      1.24414        -0.015046     -0.000143     -0.018025
     -2.21078      1.78240      3.77291        -0.015726      0.002468      0.017036
     -2.21078      8.91199      3.77291        -0.014217      0.002964      0.019048
     -0.97992      6.73686      6.02837         0.022235     -0.013593      0.009059
     -0.97992     -0.39273      6.02837         0.021634     -0.014349      0.007321
      3.53427     -3.17206      9.02276         0.021366      0.014698     -0.007709
      3.53427      3.95753      9.02276         0.021942      0.013438     -0.006744
      0.97992     10.30166      4.00572        -0.024070     -0.015137     -0.007456
      0.97992      3.17206      4.00572        -0.021214     -0.013899     -0.006639
      5.49411      7.52233      1.01133        -0.020984      0.013802      0.006978
     -3.53427      7.52233      1.01133        -0.031877      0.022398     -0.001220
      0.97992      7.52233      4.00572        -0.019531      0.015267     -0.005708
      0.97992      0.39273      4.00572        -0.022052      0.014452     -0.007424
     -3.53427      3.17206      1.01133        -0.015557      0.021728      0.034553
     -3.53427     10.30166      1.01133        -0.021268     -0.014046      0.007608
     -0.97992      3.95753      6.02837         0.022067      0.013861      0.008497
     -0.97992     -3.17206      6.02837         0.021394      0.013907      0.007797
      3.53427     -0.39273      9.02276         0.022396     -0.013675     -0.007203
     -5.49411     -0.39273      9.02276         0.021029     -0.013829     -0.007269
     -0.49102      6.82658      1.37089         0.018261      0.035538     -0.017426
     -0.49102     -0.30301      1.37089        -0.001007      0.021411     -0.000830
     -5.00521      3.86781      3.64616         0.024228     -0.002990     -0.013247
      4.02317      3.86781      3.64616        -0.000664     -0.022079      0.000612
      0.49102     -3.86781      8.66320         0.001070      0.021875      0.000658
      0.49102      3.26178      8.66320         0.001341      0.021653      0.000356
     -4.02317      0.30301      6.38793         0.000917     -0.021637     -0.000533
      5.00521      0.30301      6.38793         0.001066     -0.021044     -0.001068
      0.49102      7.43261      8.66320         0.001227     -0.021391      0.000955
      0.49102      0.30301      8.66320         0.001134     -0.021009      0.002573
     -4.02317      3.26178      6.38793         0.000773      0.022068     -0.002480
      5.00521      3.26178      6.38793         0.000826      0.021434     -0.000566
     -0.49102      3.86781      1.37089         0.003950     -0.030968     -0.007346
     -0.49102     10.99741      1.37089        -0.000911     -0.021647     -0.000383
     -5.00521      6.82658      3.64616         0.007350      0.010603     -0.004991
      4.02317      6.82658      3.64616        -0.000500      0.021912      0.000623
     -2.71821      5.35959      2.56778        -0.110328     -0.054434     -0.033092
      6.29448      5.34720      2.56778         0.028428     -0.000148     -0.006456
     -7.24809      5.34720      2.44926         0.030112     -0.000269      0.007158
      1.78029      5.34720      2.44926         0.030768     -0.000175      0.006786
     -6.29448      1.78240      7.46630        -0.028451      0.000018      0.005726
      2.73390      1.78240      7.46630        -0.027564      0.000056      0.006801
     -1.78029      1.78240      7.58482        -0.028283      0.000271     -0.006845
      7.24809      1.78240      7.58482        -0.028933     -0.000177     -0.005223
 -----------------------------------------------------------------------------------
    total drift:                               -0.000245     -0.000022      0.000675
```

## Frequencies at the wave vectors that the supercell holds, in THz

(0.500, 0.500, 0.500): 0.84 0.84 0.84 0.84 1.02 1.02 1.02 1.02 1.14 1.14 1.14 1.14 1.33 1.33 1.33 1.33 1.40 1.40 1.40 1.40 1.54 1.54 1.54 1.54 1.68 1.68 1.68 1.68 1.79 1.79 1.79 1.79 1.99 1.99 1.99 1.99 2.12 2.12 2.12 2.12 2.36 2.36 2.36 2.36 2.41 2.41 2.41 2.41 2.58 2.58 2.58 2.58 2.71 2.71 2.71 2.71 2.91 2.91 2.91 2.91 3.06 3.06 3.06 3.06 3.27 3.27 3.27 3.27 3.53 3.53 3.53 3.53 4.14 4.14 4.14 4.14 4.65 4.65 4.65 4.65 4.87 4.87 4.87 4.87 5.15 5.15 5.15 5.15 5.33 5.33 5.33 5.33 5.86 5.86 5.86 5.86
